# A search under pressure: Er3Bi8Sb

DFT here is VASP in r²SCAN+rVV10.

S707 at 5 GPa, as DFT relaxed it:
Cm; a 15.927, b 4.104, c 11.815, α 90.0, β 122.5, γ 90.0
Er 2a 0.794 0.500 0.076
Er 2a 0.082 0.500 0.303
Er 2a 0.404 0.000 0.849
Bi 2a 0.920 0.000 0.314
Bi 2a 0.058 0.000 0.840
Bi 2a 0.984 0.500 0.604
Bi 2a 0.243 0.500 0.844
Bi 2a 0.143 0.000 0.557
Bi 2a 0.743 0.500 0.320
Bi 2a 0.644 0.000 0.084
Bi 2a 0.806 0.000 0.586
Sb 2a 0.955 0.000 0.079
Er has 13 or 14 neighbours at 3.09–4.10 Å; Bi has 5 to 11 neighbours at 3.00–3.74 Å; Sb has 8 neighbours at 3.00–3.26 Å.

VASP's OSZICAR for S707 at 5 GPa, and the stress from its OUTCAR, to which the script adds a correction for the finite basis (the Pulay stress):
       N       E                     dE             d eps       ncg     rms          rms(c)
DAV:   1    -0.593913484599E+03   -0.59391E+03   -0.32186E+00 25080   0.182E+01    0.182E+00
DAV:   2    -0.593951220450E+03   -0.37736E-01   -0.43463E-01 30480   0.694E+00    0.150E+00
DAV:   3    -0.593961423047E+03   -0.10203E-01   -0.64549E-02 28712   0.245E+00    0.989E-01
DAV:   4    -0.593966220973E+03   -0.47979E-02   -0.15389E-02 29004   0.130E+00    0.638E-02
DAV:   5    -0.593966559495E+03   -0.33852E-03   -0.26503E-03 28512   0.635E-01    0.379E-02
DAV:   6    -0.593966650281E+03   -0.90786E-04   -0.69426E-04 30728   0.229E-01    0.236E-02
DAV:   7    -0.593966664640E+03   -0.14359E-04   -0.16447E-04 26734   0.112E-01    0.749E-03
DAV:   8    -0.593966663445E+03    0.11949E-05   -0.37188E-05 14674   0.698E-02    0.494E-03
DAV:   9    -0.593966660980E+03    0.24651E-05   -0.11894E-05 14094   0.437E-02
   1 F= -.59396666E+03 E0= -.59395217E+03  d E =-.289898E-01
  in kB      49.36208    49.70308    48.14901     0.00000    -0.00000     0.50172
  external pressure =       49.07 kB  Pullay stress =        0.00 kB

S1 at 5 GPa, as DFT relaxed it:
C2/m; a 32.670, b 4.156, c 10.050, α 90.0, β 97.2, γ 90.0
Er 4i 0.070 0.500 0.068
Er 4i 0.186 0.500 0.321
Er 4i 0.209 0.000 0.848
Bi 4i 0.217 0.000 0.546
Bi 4i 0.159 0.500 0.000
Bi 4i 0.073 0.500 0.429
Bi 4i 0.485 0.000 0.247
Bi 4i 0.101 0.000 0.835
Bi 4i 0.115 0.000 0.261
Bi 4i 0.156 0.500 0.638
Bi 2c 0.000 0.000 0.500
Bi 2a 0.000 0.000 0.000
Sb 4i 0.225 0.000 0.157
Er has 10 or 12 neighbours at 3.00–4.16 Å; Bi has 4 to 9 neighbours at 3.08–3.97 Å; Sb has 5 neighbours at 3.00–3.09 Å.

VASP's OSZICAR for S1 at 5 GPa, and the stress from its OUTCAR, to which the script adds a correction for the finite basis (the Pulay stress):
       N       E                     dE             d eps       ncg     rms          rms(c)
DAV:   1    -0.118933752964E+04   -0.11893E+04   -0.58120E+00 22352   0.177E+01    0.236E+00
DAV:   2    -0.118937629359E+04   -0.38764E-01   -0.99297E-01 21928   0.140E+01    0.165E+00
DAV:   3    -0.118938845539E+04   -0.12162E-01   -0.44736E-01 25840   0.659E+00    0.137E+00
DAV:   4    -0.118940822066E+04   -0.19765E-01   -0.16676E-01 24584   0.318E+00    0.851E-01
DAV:   5    -0.118941442129E+04   -0.62006E-02   -0.39115E-02 24736   0.185E+00    0.170E-01
DAV:   6    -0.118941551184E+04   -0.10905E-02   -0.95794E-03 24952   0.897E-01    0.895E-02
DAV:   7    -0.118941585522E+04   -0.34337E-03   -0.29215E-03 26336   0.410E-01    0.373E-02
DAV:   8    -0.118941593233E+04   -0.77115E-04   -0.77516E-04 23776   0.220E-01    0.184E-02
DAV:   9    -0.118941595911E+04   -0.26775E-04   -0.29871E-04 15120   0.136E-01    0.105E-02
DAV:  10    -0.118941596208E+04   -0.29770E-05   -0.11284E-04 12472   0.882E-02    0.488E-03
DAV:  11    -0.118941596116E+04    0.92708E-06   -0.50480E-05 11720   0.644E-02
   1 F= -.11894160E+04 E0= -.11893989E+04  d E =-.340851E-01
  in kB      49.26996    49.42811    49.13720    -0.00000    -0.00000    -0.02921
  external pressure =       49.28 kB  Pullay stress =        0.00 kB

S2 at 5 GPa, as DFT relaxed it:
P1; a 8.308, b 10.903, c 16.419, α 93.6, β 97.3, γ 112.4
Er 0.250 0.024 0.936
Er 0.434 0.275 0.164
Er 0.454 0.800 0.214
Er 0.421 0.629 0.424
Er 0.400 0.103 0.380
Er 0.606 0.880 0.659
Er 0.742 0.024 0.936
Er 0.922 0.275 0.164
Er 0.953 0.799 0.214
Er 0.921 0.630 0.424
Er 0.893 0.103 0.380
Er 0.104 0.881 0.658
Bi 0.305 0.496 0.228
Bi 0.755 0.954 0.115
Bi 0.428 0.381 0.942
Bi 0.291 0.200 0.767
Bi 0.895 0.790 0.998
Bi 0.112 0.212 0.025
Bi 0.119 0.114 0.247
Bi 0.574 0.593 0.108
Bi 0.559 0.703 0.827
Bi 0.674 0.450 0.796
Bi 0.423 0.521 0.650
Bi 0.277 0.312 0.483
Bi 0.737 0.689 0.567
Bi 0.456 0.114 0.595
Bi 0.926 0.952 0.798
Bi 0.594 0.949 0.479
Bi 0.543 0.405 0.362
Bi 0.807 0.499 0.229
Bi 0.257 0.954 0.115
Bi 0.923 0.381 0.942
Bi 0.792 0.200 0.766
Bi 0.394 0.788 0.997
Bi 0.074 0.593 0.108
Bi 0.058 0.703 0.827
Bi 0.175 0.451 0.797
Bi 0.925 0.522 0.651
Bi 0.777 0.314 0.484
Bi 0.237 0.690 0.567
Bi 0.956 0.113 0.595
Bi 0.425 0.951 0.796
Bi 0.095 0.950 0.478
Bi 0.042 0.405 0.362
Sb 0.734 0.794 0.346
Sb 0.613 0.215 0.023
Sb 0.616 0.110 0.246
Sb 0.234 0.794 0.346
Er has 9 to 12 neighbours at 2.99–4.15 Å; Bi has 4 to 9 neighbours at 3.04–3.97 Å; Sb has 5 or 6 neighbours at 2.99–3.10 Å.

VASP's OSZICAR for S2 at 5 GPa, and the stress from its OUTCAR, to which the script adds a correction for the finite basis (the Pulay stress):
       N       E                     dE             d eps       ncg     rms          rms(c)
DAV:   1    -0.237898615581E+04   -0.23790E+04   -0.11470E+01 27808   0.240E+01    0.373E+00
DAV:   2    -0.237884125128E+04    0.14490E+00   -0.43469E+00 27928   0.234E+01    0.285E+00
DAV:   3    -0.237858969514E+04    0.25156E+00   -0.14207E+00 30848   0.102E+01    0.203E+00
DAV:   4    -0.237869648474E+04   -0.10679E+00   -0.84812E-01 33432   0.501E+00    0.161E+00
DAV:   5    -0.237871536264E+04   -0.18878E-01   -0.13150E-01 31248   0.314E+00    0.954E-01
DAV:   6    -0.237872204701E+04   -0.66844E-02   -0.43454E-02 29815   0.211E+00    0.209E-01
DAV:   7    -0.237872359275E+04   -0.15457E-02   -0.24691E-02 32368   0.118E+00    0.133E-01
DAV:   8    -0.237872411187E+04   -0.51912E-03   -0.82815E-03 34303   0.526E-01    0.805E-02
DAV:   9    -0.237872428675E+04   -0.17489E-03   -0.18148E-03 30264   0.270E-01    0.396E-02
DAV:  10    -0.237872429906E+04   -0.12305E-04   -0.44175E-04 24552   0.145E-01    0.192E-02
DAV:  11    -0.237872431229E+04   -0.13237E-04   -0.15532E-04 18488   0.971E-02    0.897E-03
DAV:  12    -0.237872431057E+04    0.17265E-05   -0.50211E-05 14527   0.662E-02
   1 F= -.23787243E+04 E0= -.23786863E+04  d E =-.759895E-01
  in kB      49.82394    47.79929    49.30184    -0.11076    -1.54407     0.33054
  external pressure =       48.98 kB  Pullay stress =        0.00 kB

Er3Bi2Sb at 5 GPa, as DFT relaxed it:
P-3m1; a 4.285, b 4.285, c 10.442, α 90.0, β 90.0, γ 120.0
Er 1b 0.000 0.000 0.500
Er 2d 0.333 0.667 0.838
Bi 2d 0.667 0.333 0.668
Sb 1a 0.000 0.000 0.000
Er has 6 neighbours at 3.00–3.04 Å; Bi has 6 neighbours at 3.04 Å; Sb has 6 neighbours at 3.00 Å.

VASP's OSZICAR for Er3Bi2Sb at 5 GPa, and the stress from its OUTCAR, to which the script adds a correction for the finite basis (the Pulay stress):
       N       E                     dE             d eps       ncg     rms          rms(c)
DAV:   1    -0.248814692389E+03   -0.24881E+03   -0.19849E+00  5416   0.153E+01    0.195E+00
DAV:   2    -0.248828698120E+03   -0.14006E-01   -0.21200E-01  6376   0.597E+00    0.158E+00
DAV:   3    -0.248832515437E+03   -0.38173E-02   -0.28854E-02  6184   0.183E+00    0.638E-01
DAV:   4    -0.248833813646E+03   -0.12982E-02   -0.38499E-03  6216   0.103E+00    0.965E-02
DAV:   5    -0.248833923299E+03   -0.10965E-03   -0.63478E-04  6432   0.309E-01    0.252E-02
DAV:   6    -0.248833948490E+03   -0.25191E-04   -0.12393E-04  6232   0.114E-01    0.129E-02
DAV:   7    -0.248833939329E+03    0.91610E-05   -0.26133E-05  4728   0.791E-02    0.928E-03
DAV:   8    -0.248833942877E+03   -0.35479E-05   -0.82412E-06  4544   0.381E-02    0.160E-03
DAV:   9    -0.248833943047E+03   -0.17027E-06   -0.19451E-06  4000   0.210E-02
   1 F= -.24883394E+03 E0= -.24883171E+03  d E =-.446670E-02
  in kB      47.79481    47.79481    51.57791    -0.00000    -0.00000     0.00000
  external pressure =       49.06 kB  Pullay stress =        0.00 kB

Bi at 5 GPa, as DFT relaxed it:
R-3m; a 4.431, b 4.431, c 11.279, α 90.0, β 90.0, γ 120.0
Bi 6c 0.000 0.000 0.761
Bi has 6 neighbours at 3.03–3.33 Å.

VASP's OSZICAR for Bi at 5 GPa, and the stress from its OUTCAR, to which the script adds a correction for the finite basis (the Pulay stress):
       N       E                     dE             d eps       ncg     rms          rms(c)
DAV:   1    -0.115641257909E+03   -0.11564E+03   -0.39676E-01 34646   0.119E+01    0.382E-01
DAV:   2    -0.115641834123E+03   -0.57621E-03   -0.24268E-02 40466   0.217E+00    0.226E-01
DAV:   3    -0.115642198391E+03   -0.36427E-03   -0.28379E-03 40232   0.877E-01    0.782E-02
DAV:   4    -0.115642288973E+03   -0.90583E-04   -0.16186E-04 37754   0.211E-01    0.249E-02
DAV:   5    -0.115642295889E+03   -0.69155E-05   -0.22857E-05 35902   0.516E-02    0.435E-03
DAV:   6    -0.115642296705E+03   -0.81595E-06   -0.99946E-07 30122   0.108E-02    0.186E-03
DAV:   7    -0.115642297392E+03   -0.68706E-06   -0.19598E-07 19230   0.520E-03    0.507E-04
DAV:   8    -0.115642297525E+03   -0.13336E-06   -0.81771E-08 18762   0.565E-03
   1 F= -.11564230E+03 E0= -.11564200E+03  d E =-.592809E-03
  in kB      49.01952    49.01952    48.34269    -0.00000     0.00000     0.00000
  external pressure =       48.79 kB  Pullay stress =        0.00 kB
